# A search for the easiest hydrolysis for S3: Sm4Au3Br11

Its self-consistent runs, the preliminary ones and those for corrections included. Energies and band edges depend on the cutoff and k-points, and different programs and functionals share no zero
| Program | Functional | Cutoff (eV) | Cell | Å³/atom | k-points | Energy (eV) | Pressure (GPa) | Largest force (eV/Å) |
| --- | --- | --- | --- | --- | --- | --- | --- | --- |
| VASP | r2scan+rvv10 (spin, 4f in the core) | 500 | Sm2Br6 | 30.246 | 10 | −154.46553 |  | 0.8828 |
| VASP | r2scan+rvv10 (4f in the core) | 600 | Sm2Br6 | 29.302 | 6 | −154.70060 | 0.059 | 0.0165 |
| VASP | r2scan+rvv10 (4f in the core) | 600 | Sm2Br6 | 29.302 | 28 | −154.70686 | 0.064 | 0.0144 |
| VASP | r2scan+rvv10 | 600 | O1H2 | 650.000 | 1 | −15.06425 | −0.002 | 0.0013 |
| VASP | r2scan+rvv10 | 600 | O1H2 | 650.000 | 1 | −15.06427 | −0.002 | 0.0012 |
| VASP | r2scan+rvv10 | 600 | H1Br1 | 975.000 | 1 | −16.70240 | −0.000 | 0.0005 |
| VASP | r2scan+rvv10 (spin, 4f in the core) | 500 | Sm2Br2O2 | 22.910 | 12 | −116.02734 |  | 0.1180 |
| VASP | r2scan+rvv10 (4f in the core) | 600 | Sm2Br2O2 | 20.531 | 9 | −116.11712 | 0.161 | 0.0259 |
| VASP | r2scan+rvv10 (4f in the core) | 600 | Sm2Br2O2 | 20.578 | 9 | −116.11708 | 0.008 | 0.0010 |
| VASP | r2scan+rvv10 (4f in the core) | 600 | Sm2Br2O2 | 20.578 | 30 | −116.11820 | 0.020 | 0.0016 |
